# A search for the first reaction for F1-1: K2TlAgHg2Sb6O18

Its self-consistent runs, the preliminary ones and those for corrections included. Energies and band edges depend on the program, functional, cutoff and k-points. VASP's pressures are less well converged than its energies
| Program | Functional | Cutoff (eV) | Cell | Å³/atom | k-points | Energy (eV) | Pressure (GPa) | Largest force (eV/Å) |
| --- | --- | --- | --- | --- | --- | --- | --- | --- |
| VASP | r2scan+rvv10 (spin) | 500 | Ag6Hg2 | 18.303 | 9 | −209.60367 |  | 0.0257 |
| VASP | r2scan+rvv10 | 600 | Ag6Hg2 | 17.900 | 12 | −210.14718 | 0.044 | 0.0015 |
| VASP | r2scan+rvv10 (spin) | 500 | Ag6Hg2 | 17.900 | 24 | −209.84888 |  | 0.0393 |
| VASP | r2scan+rvv10 | 500 | Ag6Hg2 | 17.900 | 24 | −209.84888 |  | 0.0334 |
| VASP | r2scan+rvv10 | 600 | Ag6Hg2 | 17.900 | 40 | −209.99710 | 0.100 | 0.0469 |
| VASP | r2scan+rvv10 (spin) | 500 | Hg4Sb4O14 | 12.825 | 3 | −403.93279 |  | 0.0116 |
| VASP | r2scan+rvv10 | 600 | Hg4Sb4O14 | 12.697 | 3 | −403.98302 | −0.025 | 0.0071 |
| VASP | r2scan+rvv10 | 600 | Hg4Sb4O14 | 12.697 | 8 | −403.99378 | 0.045 | 0.0056 |
| VASP | r2scan+rvv10 | 600 | Hg4Sb4O14 | 12.697 | 8 | −403.99379 | 0.044 | 0.0058 |
| VASP | r2scan+rvv10 (spin) | 500 | K2Sb10O26 | 13.187 | 7 | −481.03727 |  | 0.1087 |
| VASP | r2scan+rvv10 | 600 | K2Sb10O26 | 13.044 | 5 | −481.06710 | 0.128 | 0.0309 |
| VASP | r2scan+rvv10 | 600 | K2Sb10O26 | 13.044 | 22 | −481.07710 | 0.097 | 0.0226 |
| VASP | r2scan+rvv10 (spin) | 500 | K12Sb12O36 | 14.912 | 4 | −719.39823 |  | 0.0498 |
| VASP | r2scan+rvv10 | 600 | K12Sb12O36 | 14.712 | 2 | −719.47347 | 0.076 | 0.0166 |
| VASP | r2scan+rvv10 | 600 | K12Sb12O36 | 14.712 | 6 | −719.48728 | −0.084 | 0.0076 |
| VASP | r2scan+rvv10 (spin) | 500 | Tl2Sb2O6 | 18.069 | 8 | −204.62091 |  | 0.0560 |
| VASP | r2scan+rvv10 | 600 | Tl2Sb2O6 | 17.316 | 5 | −204.64824 | 0.068 | 0.0054 |
| VASP | r2scan+rvv10 | 600 | Tl2Sb2O6 | 17.316 | 35 | −204.64896 | 0.049 | 0.0064 |
| VASP | r2scan+rvv10 (spin) | 500 | Sb4O8 | 12.907 | 13 | −166.10136 |  | 0.0462 |
| VASP | r2scan+rvv10 | 600 | Sb4O8 | 12.714 | 12 | −166.12667 | −0.065 | 0.0104 |
| VASP | r2scan+rvv10 | 600 | Sb4O8 | 12.714 | 42 | −166.12369 | −0.063 | 0.0106 |
| VASP | r2scan+rvv10 (spin) | 500 | K8Ag4Sb12O36 | 14.508 | 4 | −748.96908 |  | 0.1043 |
| VASP | r2scan+rvv10 | 600 | K8Ag4Sb12O36 | 14.277 | 2 | −749.11025 | 0.011 | 0.0065 |
| VASP | r2scan+rvv10 | 600 | K8Ag4Sb12O36 | 14.277 | 6 | −749.13553 | 0.001 | 0.0111 |
| VASP | r2scan+rvv10 | 600 | C1O2 | 650.000 | 1 | −25.19194 | −0.000 | 0.0065 |
| VASP | r2scan+rvv10 | 600 | C1O2 | 650.000 | 1 | −25.19194 | −0.000 | 0.0066 |
| VASP | r2scan+rvv10 (spin) | 500 | C4O8 | 17.268 | 4 | −101.83379 |  | 0.3835 |
| VASP | r2scan+rvv10 | 600 | C4O8 | 13.412 | 4 | −102.13508 | −0.073 | 0.0234 |
| VASP | r2scan+rvv10 | 600 | C4O8 | 13.446 | 4 | −102.13466 | −0.009 | 0.0005 |
| VASP | r2scan+rvv10 | 600 | C4O8 | 13.446 | 15 | −102.13500 | −0.185 | 0.0004 |
| VASP | r2scan+rvv10 (spin) | 500 | C4O8 | 14.733 | 6 | −102.00402 |  | 0.3249 |
| VASP | r2scan+rvv10 | 600 | C4O8 | 13.441 | 4 | −102.13432 | −0.039 | 0.0099 |
| VASP | r2scan+rvv10 | 600 | C4O8 | 13.441 | 15 | −102.13514 | −0.208 | 0.0097 |
| VASP | r2scan+rvv10 (spin) | 500 | C2O4 | 14.759 | 18 | −50.96311 |  | 0.3321 |
| VASP | r2scan+rvv10 | 600 | C2O4 | 13.429 | 15 | −51.01568 | −0.078 | 0.0307 |
| VASP | r2scan+rvv10 | 600 | C2O4 | 13.429 | 60 | −51.01582 | −0.233 | 0.0301 |
| VASP | r2scan+rvv10 (spin) | 500 | Hg1Ag5 | 18.047 | 14 | −142.23200 |  | 0.0075 |
| VASP | r2scan+rvv10 | 600 | Hg1Ag5 | 17.602 | 19 | −142.45527 | −0.103 | 0.0050 |
| VASP | r2scan+rvv10 (spin) | 500 | Hg1Ag5 | 17.602 | 50 | −142.41358 |  | 0.0371 |
| VASP | r2scan+rvv10 | 500 | Hg1Ag5 | 17.602 | 50 | −142.41359 |  | 0.0332 |
| VASP | r2scan+rvv10 | 600 | Hg1Ag5 | 17.602 | 88 | −142.53277 | 0.065 | 0.0337 |
| VASP | r2scan+rvv10 (spin) | 500 | K4O10C4 | 13.971 | 10 | −162.16899 |  | 0.1249 |
| VASP | r2scan+rvv10 | 600 | K4O10C4 | 13.533 | 8 | −162.25311 | 0.023 | 0.0186 |
| VASP | r2scan+rvv10 | 600 | K4O10C4 | 13.533 | 30 | −162.25298 | −0.074 | 0.0182 |
